# Thermal expansion and heat capacity: Rb3SrCaCdCl9, polymorph S1112

The nominal charges in Rb3SrCaCdCl9 are Rb +1, Sr +2, Ca +2, Cd +2 and Cl -1.

Thermal expansion and heat capacity of polymorph S1112, from harmonic phonons in the learned potential
| At 300 K | Value | Error bar | The bar covers |
| --- | --- | --- | --- |
| Volume expansion, first order (10⁻⁶/K) | 76.6 | ±19.8 | supercell, mesh and strain; the two theories; the potential against DFT |
| Volume expansion, quasi-harmonic over volume (10⁻⁶/K) | 96.2 | ±20.2 | the two theories; the fit's range; the potential against DFT |
| Grüneisen parameter, αBV/Cv | 1.62 | ±0.41 | supercell, mesh and strain; the two theories; the potential against DFT |
| Cp (J/(K mol of atoms)) | 24.96 | ±0.50 | supercell, mesh and strain; the expansion's bar |
| Vibrational entropy (J/(K mol of atoms)) | 43.91 | ±0.14 | supercell, mesh and strain; the potential against DFT |
| Static bulk modulus (GPa) | 28.5 | ±0.3 | supercell, mesh and strain; the potential against DFT |
| Bulk modulus, quasi-harmonic over volume (GPa) | 23.7 | ±0.5 | the fit's range; the potential against DFT |
| Cp (J/(g K)) | 0.459 | ±0.009 | supercell, mesh and strain; the expansion's bar |
| Debye temperature of the hot limit, from the mean square frequency (K) | 267 | not calculated | nothing |

Linear expansion of S1112 at 300 K, to first order (10⁻⁶/K)
| Run | Along a | Along b | Along c | Least principal value | Middle | Greatest |
| --- | --- | --- | --- | --- | --- | --- |
| Main | 20.5 | 26.5 | 30.7 | 6.6 | 27.2 | 42.9 |
| Repeated with other settings | 22.0 | 26.6 | 30.6 | 12.5 | 25.8 | 39.1 |

Against temperature
| T (K) | Volume expansion, first order (10⁻⁶/K) | Volume expansion, quasi-harmonic over volume (10⁻⁶/K) | Cp, first order (J/(g K)) | Bulk modulus, quasi-harmonic over volume (GPa) |
| --- | --- | --- | --- | --- |
| 100 | 60.6 | 66.0 | 0.352 | 26.9 |
| 200 | 73.4 | 85.2 | 0.433 | 25.4 |
| 300 | 76.6 | 96.2 | 0.459 | 23.7 |
| 400 | 77.9 | 106.9 | 0.473 | 22.0 |
| 600 | 78.8 | none | 0.491 | none |

Sources of the error bar on the first-order volume expansion of S1112, added in quadrature
| Source | Arithmetic | Change (10⁻⁶/K) |
| --- | --- | --- |
| supercell, mesh and strain | 77.37 − 76.65 | 0.72 |
| the two theories | 96.19 − 76.65 | 19.54 |
| the potential against DFT | 76.65 × (0.99²/1.02 − 1) | −3.00 |

Limits and warnings
No bar covers anharmonicity beyond the quasi-harmonic level or the functional's error. The test against DFT enters only as overall ratios of the forces in a fixed cell, and strains nothing, so the potential's error can be far over these bars, most of all in the bulk modulus.
In S1112 78% of the rms force at 300 K isn't harmonic, so its values at that temperature and above are rough.
For Rb in S1112 60% of the rms force isn't harmonic at 100 K, so that element's motion is rough from there.
No separate long-range electric term is added to the phonons, so the splitting of longitudinal from transverse optical modes is missing at Γ and rough near it.
Values above room temperature assume that the phase survives.

Wall time and hardware
The relaxation and the phonons at rest, under strain and at each volume, with their tests, in the learned potential, for S1112 (60 atoms in the cell): 74 s on one H100 and 20 CPU cores, both shared with up to five other calculations.
